# A search under pressure: BaTi12Zn4

DFT here is VASP in r²SCAN+rVV10.

P1 at 15 GPa, as DFT relaxed it:
C2/m; a 58.169, b 2.901, c 6.319, α 90.0, β 95.6, γ 90.0
Ba 4i 0.498 0.500 0.756
Ti 4i 0.202 0.500 0.150
Ti 4i 0.069 0.000 0.782
Ti 4i 0.181 0.000 0.827
Ti 4i 0.288 0.000 0.413
Ti 4i 0.325 0.500 0.602
Ti 4i 0.402 0.000 0.456
Ti 4i 0.436 0.500 0.682
Ti 4i 0.093 0.500 0.092
Ti 4i 0.231 0.000 0.909
Ti 4i 0.153 0.500 0.078
Ti 4i 0.260 0.500 0.662
Ti 4i 0.354 0.000 0.374
Zn 4i 0.043 0.500 0.002
Zn 4i 0.119 0.000 0.866
Zn 4i 0.461 0.000 0.431
Zn 4i 0.374 0.500 0.695
Ba has 15 neighbours at 2.90–4.22 Å; Ti has 11 or 12 neighbours at 2.57–3.57 Å; Zn has 8 or 9 neighbours at 2.57–3.29 Å.

VASP's OSZICAR for P1 at 15 GPa, and the stress from its OUTCAR, to which the script adds a correction for the finite basis (the Pulay stress):
       N       E                     dE             d eps       ncg     rms          rms(c)
DAV:   1    -0.630757910983E+03   -0.63076E+03   -0.12448E+02 49632   0.109E+02    0.538E+01
DAV:   2    -0.923007678659E+04   -0.85993E+04   -0.78180E+04 48728   0.121E+03    0.640E+02
DAV:   3    -0.319786272663E+04    0.60322E+04   -0.28042E+04 47944   0.133E+03    0.221E+02
DAV:   4     0.210531839829E+03    0.34084E+04   -0.55672E+03 42928   0.805E+02    0.139E+02
DAV:   5    -0.141342272090E+03   -0.35187E+03   -0.70831E+03 51928   0.454E+02    0.987E+01
DAV:   6    -0.369019062442E+03   -0.22768E+03   -0.33479E+03 54480   0.276E+02    0.604E+01
DAV:   7    -0.330054655763E+03    0.38964E+02   -0.70344E+02 52672   0.116E+02    0.371E+01
DAV:   8    -0.387241181312E+03   -0.57187E+02   -0.58579E+02 52872   0.103E+02    0.176E+01
DAV:   9    -0.445118787298E+03   -0.57878E+02   -0.45151E+02 50528   0.703E+01    0.914E+00
DAV:  10    -0.467654772860E+03   -0.22536E+02   -0.22286E+02 52072   0.569E+01    0.965E+00
DAV:  11    -0.472572127162E+03   -0.49174E+01   -0.94450E+01 50016   0.348E+01    0.723E+00
DAV:  12    -0.478237018677E+03   -0.56649E+01   -0.43464E+01 47656   0.257E+01    0.852E+00
DAV:  13    -0.483466334218E+03   -0.52293E+01   -0.22610E+01 48216   0.158E+01    0.134E+01
DAV:  14    -0.482782304542E+03    0.68403E+00   -0.77795E+00 47968   0.113E+01    0.130E+01
DAV:  15    -0.481461872729E+03    0.13204E+01   -0.41707E+00 50720   0.696E+00    0.106E+01
DAV:  16    -0.478617744022E+03    0.28441E+01   -0.80875E+00 47952   0.890E+00    0.520E+00
DAV:  17    -0.478905686939E+03   -0.28794E+00   -0.36999E+00 51136   0.640E+00    0.431E+00
DAV:  18    -0.479069507491E+03   -0.16382E+00   -0.15177E+00 47360   0.423E+00    0.426E+00
DAV:  19    -0.479853785857E+03   -0.78428E+00   -0.23740E+00 48352   0.732E+00    0.579E+00
DAV:  20    -0.479698362650E+03    0.15542E+00   -0.11519E+00 46568   0.549E+00    0.563E+00
DAV:  21    -0.478915258682E+03    0.78310E+00   -0.12555E+00 50264   0.452E+00    0.320E+00
DAV:  22    -0.478897582752E+03    0.17676E-01   -0.34700E-01 49288   0.226E+00    0.248E+00
DAV:  23    -0.478917058741E+03   -0.19476E-01   -0.12028E-01 46384   0.136E+00    0.242E+00
DAV:  24    -0.478888370593E+03    0.28688E-01   -0.11668E-01 42056   0.188E+00    0.200E+00
DAV:  25    -0.478852200330E+03    0.36170E-01   -0.14044E-01 47880   0.191E+00    0.147E+00
DAV:  26    -0.478874112971E+03   -0.21913E-01   -0.68088E-02 45088   0.152E+00    0.138E+00
DAV:  27    -0.478850797529E+03    0.23315E-01   -0.78621E-02 44968   0.173E+00    0.113E+00
DAV:  28    -0.478856803133E+03   -0.60056E-02   -0.27635E-02 46016   0.891E-01    0.104E+00
DAV:  29    -0.478854904948E+03    0.18982E-02   -0.21678E-02 46960   0.726E-01    0.957E-01
DAV:  30    -0.478854531975E+03    0.37297E-03   -0.10962E-02 44792   0.757E-01    0.807E-01
DAV:  31    -0.478854490569E+03    0.41406E-04   -0.44884E-03 46736   0.364E-01    0.733E-01
DAV:  32    -0.478853809515E+03    0.68105E-03   -0.22647E-03 49744   0.218E-01    0.670E-01
DAV:  33    -0.478853843620E+03   -0.34105E-04   -0.13164E-03 42264   0.205E-01    0.609E-01
DAV:  34    -0.478853816961E+03    0.26660E-04   -0.84047E-04 45976   0.177E-01    0.529E-01
DAV:  35    -0.478853354925E+03    0.46204E-03   -0.10051E-03 44584   0.167E-01    0.433E-01
DAV:  36    -0.478853208062E+03    0.14686E-03   -0.45581E-04 40096   0.132E-01    0.383E-01
DAV:  37    -0.478853122107E+03    0.85955E-04   -0.36709E-04 35912   0.888E-02    0.341E-01
DAV:  38    -0.478853052743E+03    0.69364E-04   -0.18530E-04 34456   0.891E-02    0.290E-01
DAV:  39    -0.478852879863E+03    0.17288E-03   -0.22432E-04 36952   0.119E-01    0.207E-01
DAV:  40    -0.478852860304E+03    0.19560E-04   -0.17832E-04 41168   0.660E-02    0.175E-01
DAV:  41    -0.478852813833E+03    0.46471E-04   -0.52645E-05 24032   0.654E-02    0.141E-01
DAV:  42    -0.478852788980E+03    0.24853E-04   -0.71574E-05 24096   0.582E-02    0.115E-01
DAV:  43    -0.478852767846E+03    0.21134E-04   -0.74156E-05 28032   0.456E-02    0.853E-02
DAV:  44    -0.478852760976E+03    0.68699E-05   -0.43858E-05 26280   0.487E-02
   1 F= -.47885276E+03 E0= -.47878431E+03  d E =-.136898E+00
  in kB     134.87192   134.61828   135.91401    -0.00000     0.00000     0.26855
  external pressure =      135.13 kB  Pullay stress =        0.00 kB

P2 at 15 GPa, as DFT relaxed it:
P4mm; a 2.924, b 2.924, c 61.784, α 90.0, β 90.0, γ 90.0
Ba 1b 0.500 0.500 0.427
Ba 1a 0.000 0.000 0.478
Ti 1a 0.000 0.000 0.052
Ti 1b 0.500 0.500 0.134
Ti 1a 0.000 0.000 0.216
Ti 1b 0.500 0.500 0.245
Ti 1b 0.500 0.500 0.304
Ti 1b 0.500 0.500 0.522
Ti 1b 0.500 0.500 0.080
Ti 1a 0.000 0.000 0.163
Ti 1a 0.000 0.000 0.275
Ti 1a 0.000 0.000 0.334
Ti 1b 0.500 0.500 0.363
Ti 1b 0.500 0.500 0.581
Ti 1a 0.000 0.000 0.664
Ti 1b 0.500 0.500 0.746
Ti 1a 0.000 0.000 0.775
Ti 1a 0.000 0.000 0.828
Ti 1b 0.500 0.500 0.969
Ti 1a 0.000 0.000 0.998
Ti 1a 0.000 0.000 0.551
Ti 1a 0.000 0.000 0.610
Ti 1b 0.500 0.500 0.692
Ti 1b 0.500 0.500 0.857
Ti 1a 0.000 0.000 0.887
Ti 1b 0.500 0.500 0.916
Zn 1a 0.000 0.000 0.107
Zn 1b 0.500 0.500 0.025
Zn 1b 0.500 0.500 0.189
Zn 1a 0.000 0.000 0.389
Zn 1b 0.500 0.500 0.637
Zn 1a 0.000 0.000 0.943
Zn 1b 0.500 0.500 0.801
Zn 1a 0.000 0.000 0.719
Ba has 16 neighbours at 2.92–4.13 Å; Ti has 12 neighbours at 2.62–3.43 Å; Zn has 8 neighbours at 2.62–3.14 Å.

VASP's OSZICAR for P2 at 15 GPa, and the stress from its OUTCAR, to which the script adds a correction for the finite basis (the Pulay stress):
       N       E                     dE             d eps       ncg     rms          rms(c)
DAV:   1    -0.236284405972E+04   -0.23628E+04   -0.73000E+03 19216   0.389E+02    0.132E+02
DAV:   2    -0.412253074190E+03    0.19506E+04   -0.81411E+03 14848   0.713E+02    0.116E+02
DAV:   3    -0.386241671139E+03    0.26011E+02   -0.53818E+03 18816   0.463E+02    0.626E+01
DAV:   4    -0.542454338250E+03   -0.15621E+03   -0.29102E+03 19824   0.346E+02    0.553E+01
DAV:   5    -0.486023980454E+03    0.56430E+02   -0.91621E+02 19896   0.229E+02    0.399E+01
DAV:   6    -0.473438917495E+03    0.12585E+02   -0.33035E+02 19752   0.954E+01    0.281E+01
DAV:   7    -0.475264873720E+03   -0.18260E+01   -0.13290E+02 19456   0.605E+01    0.213E+01
DAV:   8    -0.480983026488E+03   -0.57182E+01   -0.66306E+01 18360   0.362E+01    0.195E+01
DAV:   9    -0.480220550064E+03    0.76248E+00   -0.59232E+01 17976   0.427E+01    0.172E+01
DAV:  10    -0.477289076138E+03    0.29315E+01   -0.38496E+01 19168   0.309E+01    0.931E+00
DAV:  11    -0.477716897770E+03   -0.42782E+00   -0.24772E+01 18440   0.222E+01    0.642E+00
DAV:  12    -0.477860241838E+03   -0.14334E+00   -0.10720E+01 19696   0.143E+01    0.374E+00
DAV:  13    -0.478381858166E+03   -0.52162E+00   -0.70988E+00 18712   0.972E+00    0.417E+00
DAV:  14    -0.478289737812E+03    0.92120E-01   -0.52269E+00 18216   0.930E+00    0.314E+00
DAV:  15    -0.478349624327E+03   -0.59887E-01   -0.29975E+00 18176   0.602E+00    0.189E+00
DAV:  16    -0.478560056280E+03   -0.21043E+00   -0.27714E+00 17272   0.633E+00    0.273E+00
DAV:  17    -0.478474318083E+03    0.85738E-01   -0.80497E-01 18216   0.370E+00    0.164E+00
DAV:  18    -0.478477711529E+03   -0.33934E-02   -0.43206E-01 17768   0.255E+00    0.101E+00
DAV:  19    -0.478481581834E+03   -0.38703E-02   -0.31552E-01 17680   0.228E+00    0.409E-01
DAV:  20    -0.478497222408E+03   -0.15641E-01   -0.15145E-01 18704   0.137E+00    0.315E-01
DAV:  21    -0.478505137044E+03   -0.79146E-02   -0.85385E-02 18344   0.876E-01    0.288E-01
DAV:  22    -0.478509171430E+03   -0.40344E-02   -0.52429E-02 18136   0.631E-01    0.180E-01
DAV:  23    -0.478511671561E+03   -0.25001E-02   -0.31269E-02 17408   0.484E-01    0.912E-02
DAV:  24    -0.478513517844E+03   -0.18463E-02   -0.19157E-02 17404   0.319E-01    0.613E-02
DAV:  25    -0.478514703805E+03   -0.11860E-02   -0.12454E-02 16504   0.240E-01    0.600E-02
DAV:  26    -0.478515421861E+03   -0.71806E-03   -0.75700E-03 14164   0.170E-01    0.369E-02
DAV:  27    -0.478515895278E+03   -0.47342E-03   -0.48240E-03 11296   0.124E-01    0.297E-02
DAV:  28    -0.478516192928E+03   -0.29765E-03   -0.31902E-03 13316   0.112E-01    0.158E-02
DAV:  29    -0.478516394900E+03   -0.20197E-03   -0.20470E-03 10720   0.798E-02    0.184E-02
DAV:  30    -0.478516519552E+03   -0.12465E-03   -0.13171E-03  9880   0.621E-02    0.625E-03
DAV:  31    -0.478516604864E+03   -0.85312E-04   -0.85053E-04  9096   0.434E-02    0.585E-03
DAV:  32    -0.478516660788E+03   -0.55924E-04   -0.56413E-04  8928   0.396E-02    0.545E-03
DAV:  33    -0.478516696871E+03   -0.36083E-04   -0.37156E-04  8736   0.321E-02    0.256E-03
DAV:  34    -0.478516721033E+03   -0.24161E-04   -0.24462E-04  8664   0.217E-02    0.115E-03
DAV:  35    -0.478516737405E+03   -0.16372E-04   -0.16297E-04  8616   0.198E-02    0.869E-04
DAV:  36    -0.478516748160E+03   -0.10755E-04   -0.10848E-04  8568   0.153E-02    0.680E-04
DAV:  37    -0.478516755489E+03   -0.73295E-05   -0.72317E-05  8512   0.145E-02
   1 F= -.47851676E+03 E0= -.47841797E+03  d E =-.197578E+00
  in kB     135.44227   135.44227   135.42470     0.00000     0.00000     0.00000
  external pressure =      135.44 kB  Pullay stress =        0.00 kB

P3 at 15 GPa, as DFT relaxed it:
Cm; a 57.578, b 2.905, c 6.341, α 90.0, β 91.2, γ 90.0
Ba 2a 0.207 0.500 0.368
Ba 2a 0.207 0.500 0.875
Ti 2a 0.268 0.500 0.382
Ti 2a 0.143 0.500 0.367
Ti 2a 0.031 0.500 0.333
Ti 2a 0.446 0.500 0.504
Ti 2a 0.410 0.000 0.656
Ti 2a 0.335 0.500 0.417
Ti 2a 0.301 0.000 0.602
Ti 2a 0.109 0.000 0.562
Ti 2a 0.495 0.500 0.486
Ti 2a 0.061 0.000 0.591
Ti 2a 0.475 0.000 0.785
Ti 2a 0.381 0.500 0.404
Ti 2a 0.278 0.500 0.891
Ti 2a 0.137 0.500 0.832
Ti 2a 0.025 0.500 0.758
Ti 2a 0.438 0.500 0.935
Ti 2a 0.416 0.000 0.234
Ti 2a 0.327 0.500 0.890
Ti 2a 0.302 0.000 0.182
Ti 2a 0.113 0.000 0.113
Ti 2a 0.004 0.000 0.056
Ti 2a 0.054 0.000 0.038
Ti 2a 0.467 0.000 0.205
Ti 2a 0.388 0.500 0.949
Zn 2a 0.167 0.000 0.638
Zn 2a 0.080 0.500 0.295
Zn 2a 0.248 0.000 0.671
Zn 2a 0.360 0.000 0.703
Zn 2a 0.164 0.000 0.082
Zn 2a 0.088 0.500 0.858
Zn 2a 0.248 0.000 0.090
Zn 2a 0.355 0.000 0.124
Ba has 14 neighbours at 2.91–4.26 Å; Ti has 11 to 13 neighbours at 2.57–3.68 Å; Zn has 8 to 10 neighbours at 2.57–3.37 Å.

VASP's OSZICAR for P3 at 15 GPa, and the stress from its OUTCAR, to which the script adds a correction for the finite basis (the Pulay stress):
       N       E                     dE             d eps       ncg     rms          rms(c)
DAV:   1    -0.515405318705E+03   -0.51541E+03   -0.56272E+01 46968   0.731E+01    0.353E+01
DAV:   2    -0.454795904492E+04   -0.40326E+04   -0.27868E+04 51816   0.628E+02    0.272E+02
DAV:   3    -0.836383800464E+03    0.37116E+04   -0.13722E+04 37848   0.108E+03    0.108E+02
DAV:   4    -0.618929177475E+03    0.21745E+03   -0.35706E+03 48112   0.371E+02    0.699E+01
DAV:   5    -0.467004869094E+03    0.15192E+03   -0.67509E+02 51688   0.225E+02    0.670E+01
DAV:   6    -0.427055013103E+03    0.39950E+02   -0.42451E+02 50600   0.116E+02    0.414E+01
DAV:   7    -0.422017860815E+03    0.50372E+01   -0.30567E+02 51904   0.712E+01    0.230E+01
DAV:   8    -0.448525942786E+03   -0.26508E+02   -0.22278E+02 49472   0.627E+01    0.187E+01
DAV:   9    -0.460248891833E+03   -0.11723E+02   -0.12508E+02 51576   0.337E+01    0.106E+01
DAV:  10    -0.470009671491E+03   -0.97608E+01   -0.67345E+01 50256   0.298E+01    0.868E+00
DAV:  11    -0.475320239778E+03   -0.53106E+01   -0.32407E+01 50616   0.165E+01    0.889E+00
DAV:  12    -0.478762651108E+03   -0.34424E+01   -0.16267E+01 47712   0.153E+01    0.104E+01
DAV:  13    -0.481178774907E+03   -0.24161E+01   -0.85915E+00 48248   0.136E+01    0.115E+01
DAV:  14    -0.481294719934E+03   -0.11595E+00   -0.42625E+00 49504   0.765E+00    0.110E+01
DAV:  15    -0.478948181262E+03    0.23465E+01   -0.54556E+00 50472   0.728E+00    0.649E+00
DAV:  16    -0.478333804376E+03    0.61438E+00   -0.52547E+00 50216   0.772E+00    0.314E+00
DAV:  17    -0.478688246972E+03   -0.35444E+00   -0.25399E+00 49448   0.554E+00    0.290E+00
DAV:  18    -0.478732911520E+03   -0.44665E-01   -0.13821E+00 50288   0.355E+00    0.252E+00
DAV:  19    -0.478731730972E+03    0.11805E-02   -0.90322E-01 47272   0.313E+00    0.201E+00
DAV:  20    -0.478725429331E+03    0.63016E-02   -0.59339E-01 48032   0.270E+00    0.143E+00
DAV:  21    -0.478742753876E+03   -0.17325E-01   -0.31346E-01 46264   0.185E+00    0.119E+00
DAV:  22    -0.478740118435E+03    0.26354E-02   -0.19154E-01 48576   0.154E+00    0.881E-01
DAV:  23    -0.478745027873E+03   -0.49094E-02   -0.12445E-01 45984   0.142E+00    0.676E-01
DAV:  24    -0.478751422282E+03   -0.63944E-02   -0.89051E-02 45180   0.143E+00    0.566E-01
DAV:  25    -0.478761324865E+03   -0.99026E-02   -0.60268E-02 47056   0.117E+00    0.695E-01
DAV:  26    -0.478762539097E+03   -0.12142E-02   -0.29166E-02 47732   0.839E-01    0.653E-01
DAV:  27    -0.478758246851E+03    0.42922E-02   -0.18618E-02 46424   0.684E-01    0.459E-01
DAV:  28    -0.478756276375E+03    0.19705E-02   -0.12747E-02 46956   0.540E-01    0.271E-01
DAV:  29    -0.478755486900E+03    0.78948E-03   -0.63660E-03 49336   0.375E-01    0.181E-01
DAV:  30    -0.478755260128E+03    0.22677E-03   -0.37480E-03 45312   0.261E-01    0.122E-01
DAV:  31    -0.478755387430E+03   -0.12730E-03   -0.21133E-03 45008   0.228E-01    0.102E-01
DAV:  32    -0.478755306123E+03    0.81307E-04   -0.16493E-03 40348   0.187E-01    0.497E-02
DAV:  33    -0.478755376137E+03   -0.70014E-04   -0.90175E-04 41408   0.129E-01    0.338E-02
DAV:  34    -0.478755407790E+03   -0.31653E-04   -0.53725E-04 36380   0.861E-02    0.182E-02
DAV:  35    -0.478755427246E+03   -0.19456E-04   -0.25619E-04 27480   0.614E-02    0.128E-02
DAV:  36    -0.478755433268E+03   -0.60215E-05   -0.17301E-04 23064   0.567E-02    0.770E-03
DAV:  37    -0.478755439042E+03   -0.57743E-05   -0.90635E-05 23072   0.408E-02
   1 F= -.47875544E+03 E0= -.47868162E+03  d E =-.147631E+00
  in kB     135.75462   136.18822   137.20075     0.00000    -0.00000    -0.25235
  external pressure =      136.38 kB  Pullay stress =        0.00 kB

Ti2Zn at 15 GPa, as DFT relaxed it:
I4/mmm; a 2.910, b 2.910, c 10.228, α 90.0, β 90.0, γ 90.0
Ti 4e 0.000 0.000 0.663
Zn 2a 0.000 0.000 0.000
Ti has 12 neighbours at 2.65–2.91 Å; Zn has 8 neighbours at 2.65 Å.

VASP's OSZICAR for Ti2Zn at 15 GPa, and the stress from its OUTCAR, to which the script adds a correction for the finite basis (the Pulay stress):
       N       E                     dE             d eps       ncg     rms          rms(c)
DAV:   1    -0.387654822931E+02   -0.38765E+02   -0.10840E+00 29672   0.279E+01    0.179E+00
DAV:   2    -0.386733613972E+02    0.92121E-01   -0.55713E-01 28840   0.241E+01    0.597E-01
DAV:   3    -0.386610119098E+02    0.12349E-01   -0.65954E-02 28920   0.893E+00    0.182E-01
DAV:   4    -0.386622686417E+02   -0.12567E-02   -0.10334E-02 33176   0.138E+00    0.952E-02
DAV:   5    -0.386624428611E+02   -0.17422E-03   -0.31961E-04 30312   0.443E-01    0.373E-02
DAV:   6    -0.386624586559E+02   -0.15795E-04   -0.68160E-05 34784   0.195E-01    0.584E-03
DAV:   7    -0.386624637269E+02   -0.50709E-05   -0.46263E-06 24752   0.435E-02    0.184E-03
DAV:   8    -0.386624638041E+02   -0.77194E-07   -0.32192E-07 15496   0.203E-02
   1 F= -.38662464E+02 E0= -.38656611E+02  d E =-.117053E-01
  in kB     137.00107   137.00107   134.71570     0.00000    -0.00000     0.00000
  external pressure =      136.24 kB  Pullay stress =        0.00 kB

Ti at 15 GPa, as DFT relaxed it:
P6/mmm; a 4.397, b 4.397, c 2.729, α 90.0, β 90.0, γ 120.0
Ti 1a 0.000 0.000 0.000
Ti 2d 0.333 0.667 0.500
Ti has 11 or 14 neighbours at 2.54–2.88 Å.

VASP's OSZICAR for Ti at 15 GPa, and the stress from its OUTCAR, to which the script adds a correction for the finite basis (the Pulay stress):
       N       E                     dE             d eps       ncg     rms          rms(c)
DAV:   1    -0.477581644471E+02   -0.47758E+02   -0.14039E+01  9584   0.466E+01    0.156E+01
DAV:   2    -0.590032088540E+02   -0.11245E+02   -0.14212E+02  9336   0.127E+02    0.203E+01
DAV:   3    -0.456584965030E+02    0.13345E+02   -0.10172E+01  9720   0.492E+01    0.824E+00
DAV:   4    -0.448894378916E+02    0.76906E+00   -0.17234E+00  9760   0.129E+01    0.469E+00
DAV:   5    -0.446248992625E+02    0.26454E+00   -0.34370E-01  9544   0.808E+00    0.291E+00
DAV:   6    -0.445028308272E+02    0.12207E+00   -0.25708E-01 10336   0.617E+00    0.883E-01
DAV:   7    -0.445174698525E+02   -0.14639E-01   -0.17647E-02  7968   0.119E+00    0.973E-01
DAV:   8    -0.445079001130E+02    0.95697E-02   -0.10692E-02 10440   0.151E+00    0.570E-01
DAV:   9    -0.445036448478E+02    0.42553E-02   -0.20778E-02 10120   0.211E+00    0.704E-02
DAV:  10    -0.445040116822E+02   -0.36683E-03   -0.13909E-03  9352   0.405E-01    0.587E-02
DAV:  11    -0.445040142430E+02   -0.25608E-05   -0.68793E-04  9840   0.451E-01    0.701E-02
DAV:  12    -0.445039192013E+02    0.95042E-04   -0.39063E-04  9664   0.258E-01    0.160E-02
DAV:  13    -0.445039329703E+02   -0.13769E-04   -0.16919E-05  9128   0.383E-02    0.142E-02
DAV:  14    -0.445039320969E+02    0.87335E-06   -0.26942E-06  7624   0.298E-02
   1 F= -.44503932E+02 E0= -.44498663E+02  d E =-.105377E-01
  in kB     124.60662   124.60662   131.36540     0.00000    -0.00000     0.00000
  external pressure =      126.86 kB  Pullay stress =        0.00 kB

Ba2Zn at 15 GPa, as DFT relaxed it:
I4/mmm; a 3.660, b 3.660, c 10.991, α 90.0, β 90.0, γ 90.0
Ba 4e 0.000 0.000 0.660
Zn 2a 0.000 0.000 0.000
Ba has 13 neighbours at 3.13–3.66 Å; Zn has 10 neighbours at 3.13–3.74 Å.

VASP's OSZICAR for Ba2Zn at 15 GPa, and the stress from its OUTCAR, to which the script adds a correction for the finite basis (the Pulay stress):
       N       E                     dE             d eps       ncg     rms          rms(c)
DAV:   1    -0.620751155461E+02   -0.62075E+02   -0.19275E+00 14120   0.254E+01    0.178E+00
DAV:   2    -0.619329049730E+02    0.14221E+00   -0.97661E-01 13668   0.231E+01    0.575E-01
DAV:   3    -0.619304409039E+02    0.24641E-02   -0.75503E-02 14608   0.539E+00    0.275E-01
DAV:   4    -0.619314209655E+02   -0.98006E-03   -0.90029E-03 15414   0.810E-01    0.114E-01
DAV:   5    -0.619315481903E+02   -0.12722E-03   -0.40244E-04 15600   0.175E-01    0.172E-02
DAV:   6    -0.619315677501E+02   -0.19560E-04   -0.25399E-05 15102   0.690E-02    0.961E-03
DAV:   7    -0.619315787398E+02   -0.10990E-04   -0.66842E-06 13928   0.341E-02    0.143E-03
DAV:   8    -0.619315781869E+02    0.55285E-06   -0.62283E-07  9216   0.175E-02
   1 F= -.61931578E+02 E0= -.61926086E+02  d E =-.109853E-01
  in kB     147.58892   147.58892   153.12546     0.00000    -0.00000     0.00000
  external pressure =      149.43 kB  Pullay stress =        0.00 kB
